# Thermal expansion and heat capacity: KLuBr4, polymorph S4

The nominal charges in KLuBr4 are K +1, Lu +3 and Br -1.

Thermal expansion and heat capacity of polymorph S4, from harmonic phonons in the learned potential
| At 300 K | Value | Error bar | The bar covers |
| --- | --- | --- | --- |
| Volume expansion, first order (10⁻⁶/K) | 114.9 | ±6.4 | supercell, mesh and strain; the two theories; the potential against DFT |
| Volume expansion, quasi-harmonic over volume (10⁻⁶/K) | 108.5 | ±16.5 | the two theories; the fit's range; the potential against DFT |
| Grüneisen parameter, αBV/Cv | 1.12 | ±0.06 | supercell, mesh and strain; the two theories; the potential against DFT |
| Cp (J/(K mol of atoms)) | 25.34 | ±0.11 | supercell, mesh and strain; the expansion's bar |
| Vibrational entropy (J/(K mol of atoms)) | 47.91 | ±0.06 | supercell, mesh and strain; the potential against DFT |
| Static bulk modulus (GPa) | 11.8 | ±0.1 | supercell, mesh and strain; the potential against DFT |
| Bulk modulus, quasi-harmonic over volume (GPa) | 9.9 | ±0.8 | the fit's range; the potential against DFT |
| Cp (J/(g K)) | 0.285 | ±0.001 | supercell, mesh and strain; the expansion's bar |
| Debye temperature of the hot limit, from the mean square frequency (K) | 211 | not calculated | nothing |

Linear expansion of S4 at 300 K, to first order (10⁻⁶/K)
| Run | Along a | Along b | Along c | Least principal value | Middle | Greatest |
| --- | --- | --- | --- | --- | --- | --- |
| Main | 47.3 | 46.8 | 21.6 | 15.7 | 37.6 | 61.6 |
| Repeated with other settings | 48.5 | 48.4 | 17.8 | 15.6 | 42.6 | 56.2 |

Against temperature
| T (K) | Volume expansion, first order (10⁻⁶/K) | Volume expansion, quasi-harmonic over volume (10⁻⁶/K) | Cp, first order (J/(g K)) | Bulk modulus, quasi-harmonic over volume (GPa) |
| --- | --- | --- | --- | --- |
| 100 | 103.4 | 97.7 | 0.233 | 11.1 |
| 200 | 112.8 | 107.1 | 0.273 | 10.4 |
| 300 | 114.9 | 108.5 | 0.285 | 9.9 |
| 400 | 115.6 | 107.5 | 0.292 | 9.5 |

Sources of the error bar on the first-order volume expansion of S4, added in quadrature
| Source | Arithmetic | Change (10⁻⁶/K) |
| --- | --- | --- |
| supercell, mesh and strain | 114.42 − 114.87 | −0.45 |
| the two theories | 108.47 − 114.87 | −6.40 |
| the potential against DFT | 114.87 × (1.00²/1.00 − 1) | 0.00 |

Limits and warnings
No bar covers anharmonicity beyond the quasi-harmonic level or the functional's error. The test against DFT enters only as overall ratios of the forces in a fixed cell, and strains nothing, so the potential's error can be far over these bars, most of all in the bulk modulus.
With the force constants interpolated between the supercell's own wave vectors, S4 has imaginary modes down to 0.19i THz, which are left out of any sum that meets them. At q = (0, −2/7, 1/7) in the conventional cell's reciprocal axes, interpolation gives 0.19i THz, and a supercell that holds that wave vector gives 0.19 THz. So that mode is an artefact of the interpolation.
In S4 52% of the rms force at 600 K isn't harmonic, so its values at that temperature and above are rough.
For K in S4 55% of the rms force isn't harmonic at 300 K, so that element's motion is rough from there.
No separate long-range electric term is added to the phonons, so the splitting of longitudinal from transverse optical modes is missing at Γ and rough near it.
Values above room temperature assume that the phase survives.

Wall time and hardware
The relaxation and the phonons at rest, under strain and at each volume, with their tests, in the learned potential, for S4 (48 atoms in the cell): 24 s on one H100 and 20 CPU cores, both shared with up to five other calculations.


The route over volume fits a parabola to the phonons' free energy and entropy. On the same volumes, other polynomials give:
| T (K) | Fit | Volume expansion (10⁻⁶/K) | Bulk modulus (GPa) |
| --- | --- | --- | --- |
| 300 | Parabola, as above | 108.5 | 9.9 |
| 300 | Cubic | 134.7 | 8.2 |
| 300 | Quartic | 165.7 | 6.5 |
So these quasi-harmonic values hang on the fit's order, which no bar covers. The higher orders also follow the noise more, so they
  don't replace the parabola's.